# Fermi surface and conduction: Fr3Pd5, polymorph S13

Fr3Pd5 is treated as an alloy, with no charges.

The Fermi surface of state S13, which stands for 0% of the polymorph at 300 K (VASP, r²SCAN without spin polarisation or U; no spin–orbit coupling; BoltzTraP2; directions are Cartesian; ± is the change on a mesh twice as coarse)
| Quantity at 300 K | Value |
| --- | --- |
| Bands that are partly filled | 6 |
| The widest one's width (eV) | 1.12 |
| States per eV and atom | 0.56 ± 0.05 |
| Mean σ/τ (10¹⁹ S/(m s)) | 16 ± 6 |
| Unscreened plasma energy along (0.00, 0.93, 0.36) (eV) | 1.4 ± 0.4 |
| Unscreened plasma energy along (1.00, 0.00, 0.00) (eV) | 2.9 ± 0.5 |
| Unscreened plasma energy along (0.00, −0.36, 0.93) (eV) | 3.7 ± 0.9 |
| Root mean square speed (10⁶ m/s) | 0.43 |
| Resistivity times free path, for grains side by side (10⁻¹⁶ Ω m²) | 29 ± 7 |
| Seebeck coefficient with one time between collisions (μV/K) | +5 ± 7 |

Conditions
Two bands touch within 0.1 eV of the Fermi level. The Fourier series rounds that crossing, which tends to make the density of states too high and the speeds too low. Spin–orbit coupling, which is strong on Fr, may split bands and reshape the sheets.

Wall time and hardware
VASP, r²SCAN, the density and the bands on the dense mesh, with their sums; 16 atoms; 3558 s on 16 CPUs (AMD EPYC)
